# A search under pressure: K2Tl2Ag2Sn9Au3Cl27

DFT here is VASP in r²SCAN+rVV10.

S184 at 5 GPa, as DFT relaxed it:
P1; a 8.341, b 9.187, c 14.232, α 97.0, β 97.0, γ 103.4
K 0.077 0.075 0.087
K 0.418 0.593 0.490
Tl 0.488 0.166 0.362
Tl 0.905 0.515 0.199
Ag 0.002 0.897 0.736
Ag 0.930 0.741 0.449
Sn 0.624 0.189 0.934
Sn 0.734 0.898 0.223
Sn 0.752 0.442 0.725
Sn 0.392 0.996 0.626
Sn 0.928 0.256 0.457
Sn 0.441 0.498 0.198
Sn 0.281 0.758 0.038
Sn 0.198 0.323 0.860
Sn 0.493 0.743 0.808
Au 0.610 0.678 0.088
Au 0.163 0.145 0.651
Au 0.405 0.168 0.790
Cl 0.014 0.899 0.295
Cl 0.713 0.980 0.992
Cl 0.917 0.980 0.547
Cl 0.821 0.170 0.228
Cl 0.844 0.406 0.973
Cl 0.436 0.494 0.693
Cl 0.386 0.977 0.173
Cl 0.234 0.250 0.476
Cl 0.634 0.883 0.372
Cl 0.777 0.584 0.586
Cl 0.611 0.865 0.652
Cl 0.811 0.732 0.827
Cl 0.644 0.508 0.351
Cl 0.303 0.890 0.462
Cl 0.238 0.301 0.255
Cl 0.052 0.519 0.413
Cl 0.986 0.744 0.060
Cl 0.201 0.753 0.660
Cl 0.189 0.375 0.033
Cl 0.125 0.562 0.843
Cl 0.530 0.256 0.081
Cl 0.910 0.142 0.818
Cl 0.236 0.948 0.922
Cl 0.615 0.199 0.575
Cl 0.023 0.371 0.637
Cl 0.526 0.535 0.928
Cl 0.266 0.665 0.252
K has 7 or 9 Cl at 2.92–3.57 Å; Tl has 7 or 8 Cl at 2.93–3.54 Å; Ag has 5 Cl at 2.49–3.01 Å; Sn has 3 to 5 Cl at 2.33–3.05 Å; Au has 1 to 4 Cl at 2.42–3.72 Å; Sn–Au contacts of 2.53–2.54 Å.

VASP's OSZICAR for S184 at 5 GPa, and the stress from its OUTCAR, to which the script adds a correction for the finite basis (the Pulay stress):
       N       E                     dE             d eps       ncg     rms          rms(c)
DAV:   1    -0.729658608848E+03   -0.72966E+03   -0.13791E+01 10050   0.292E+01    0.109E+01
DAV:   2    -0.729467274692E+03    0.19133E+00   -0.22581E+00 10800   0.142E+01    0.515E+00
DAV:   3    -0.729460019255E+03    0.72554E-02   -0.72656E-01 11250   0.669E+00    0.208E+00
DAV:   4    -0.729475693539E+03   -0.15674E-01   -0.20977E-01 11400   0.353E+00    0.795E-01
DAV:   5    -0.729476931522E+03   -0.12380E-02   -0.47907E-02 11400   0.145E+00    0.508E-01
DAV:   6    -0.729476476426E+03    0.45510E-03   -0.91703E-03 10875   0.754E-01    0.282E-01
DAV:   7    -0.729475981424E+03    0.49500E-03   -0.40578E-03 11070   0.511E-01    0.935E-02
DAV:   8    -0.729475732487E+03    0.24894E-03   -0.12249E-03 11265   0.265E-01    0.600E-02
DAV:   9    -0.729475695489E+03    0.36997E-04   -0.16209E-04  9660   0.974E-02    0.473E-02
DAV:  10    -0.729475609684E+03    0.85805E-04   -0.84660E-05  6855   0.861E-02    0.190E-02
DAV:  11    -0.729475566557E+03    0.43127E-04   -0.25980E-05  4980   0.566E-02    0.915E-03
DAV:  12    -0.729475567616E+03   -0.10585E-05   -0.11244E-05  4200   0.409E-02
   1 F= -.72947557E+03 E0= -.72947557E+03  d E =-.382831E-24
  in kB      49.04036    49.15977    49.05214     0.08882    -0.01435    -0.02966
  external pressure =       49.08 kB  Pullay stress =        0.00 kB

S159 at 5 GPa, as DFT relaxed it:
P1; a 8.252, b 9.117, c 14.189, α 95.9, β 95.6, γ 102.2
K 0.478 0.144 0.358
K 0.430 0.607 0.490
Tl 0.059 0.081 0.073
Tl 0.949 0.533 0.222
Ag 0.981 0.900 0.728
Ag 0.915 0.752 0.436
Sn 0.626 0.176 0.927
Sn 0.717 0.895 0.216
Sn 0.746 0.443 0.724
Sn 0.384 0.005 0.620
Sn 0.942 0.259 0.454
Sn 0.463 0.467 0.200
Sn 0.289 0.762 0.021
Sn 0.214 0.330 0.881
Sn 0.478 0.741 0.805
Au 0.640 0.651 0.097
Au 0.162 0.160 0.659
Au 0.415 0.177 0.786
Cl 0.012 0.913 0.286
Cl 0.678 0.954 0.991
Cl 0.927 0.990 0.551
Cl 0.779 0.170 0.221
Cl 0.828 0.375 0.012
Cl 0.430 0.496 0.692
Cl 0.381 0.951 0.176
Cl 0.250 0.267 0.478
Cl 0.648 0.883 0.377
Cl 0.781 0.598 0.589
Cl 0.609 0.878 0.654
Cl 0.800 0.728 0.824
Cl 0.643 0.470 0.358
Cl 0.297 0.897 0.460
Cl 0.235 0.278 0.250
Cl 0.060 0.539 0.430
Cl 0.992 0.736 0.056
Cl 0.203 0.760 0.659
Cl 0.195 0.434 0.052
Cl 0.113 0.555 0.843
Cl 0.447 0.213 0.052
Cl 0.910 0.152 0.833
Cl 0.207 0.940 0.900
Cl 0.612 0.206 0.567
Cl 0.017 0.371 0.636
Cl 0.531 0.531 0.930
Cl 0.312 0.649 0.271
K has 8 or 10 Cl at 2.92–3.54 Å; Tl has 8 or 9 Cl at 2.95–3.54 Å; Ag has 5 Cl at 2.50–2.88 Å; Sn has 3 to 5 Cl at 2.32–3.02 Å; Au has 2 to 5 Cl at 2.49–3.73 Å; Sn–Au contacts of 2.52–2.60 Å.

VASP's OSZICAR for S159 at 5 GPa, and the stress from its OUTCAR, to which the script adds a correction for the finite basis (the Pulay stress):
       N       E                     dE             d eps       ncg     rms          rms(c)
DAV:   1    -0.729400564291E+03   -0.72940E+03   -0.12410E+01 10305   0.208E+01    0.484E+00
DAV:   2    -0.729242184166E+03    0.15838E+00   -0.21592E+00 11400   0.134E+01    0.446E+00
DAV:   3    -0.729224221767E+03    0.17962E-01   -0.43879E-01 11280   0.483E+00    0.429E+00
DAV:   4    -0.729261858950E+03   -0.37637E-01   -0.10783E-01 11040   0.326E+00    0.150E+00
DAV:   5    -0.729242065706E+03    0.19793E-01   -0.86686E-02 11340   0.351E+00    0.390E-01
DAV:   6    -0.729248361358E+03   -0.62957E-02   -0.74122E-02 10950   0.112E+00    0.483E-01
DAV:   7    -0.729248880960E+03   -0.51960E-03   -0.63101E-03 11265   0.519E-01    0.495E-01
DAV:   8    -0.729249479541E+03   -0.59858E-03   -0.14315E-03 10350   0.230E-01    0.548E-01
DAV:   9    -0.729247697058E+03    0.17825E-02   -0.25582E-03  8280   0.631E-01    0.351E-01
DAV:  10    -0.729247296750E+03    0.40031E-03   -0.10124E-02 10410   0.664E-01    0.363E-01
DAV:  11    -0.729247279550E+03    0.17200E-04   -0.34373E-03 10050   0.283E-01    0.309E-01
DAV:  12    -0.729246821532E+03    0.45802E-03   -0.33415E-04  6660   0.229E-01    0.249E-01
DAV:  13    -0.729246665365E+03    0.15617E-03   -0.69369E-04  8760   0.113E-01    0.274E-01
DAV:  14    -0.729246660891E+03    0.44742E-05   -0.37773E-04 10245   0.127E-01    0.311E-01
DAV:  15    -0.729246648180E+03    0.12711E-04   -0.79591E-05  7215   0.728E-02
   1 F= -.72924665E+03 E0= -.72924665E+03  d E =-.211420E-45
  in kB      49.48038    49.46209    49.40363     0.06184    -0.00102     0.05612
  external pressure =       49.45 kB  Pullay stress =        0.00 kB

P2 at 5 GPa, as DFT relaxed it:
P1; a 8.502, b 8.556, c 15.097, α 76.5, β 88.5, γ 73.7
K 0.741 0.801 0.717
K 0.302 0.603 0.336
Tl 0.481 0.567 0.942
Tl 0.234 0.868 0.650
Ag 0.785 0.257 0.044
Ag 0.199 0.287 0.252
Sn 0.081 0.587 0.969
Sn 0.399 0.321 0.732
Sn 0.958 0.951 0.178
Sn 0.768 0.581 0.216
Sn 0.396 0.005 0.062
Sn 0.698 0.250 0.514
Sn 0.633 0.879 0.435
Sn 0.052 0.561 0.544
Sn 0.976 0.185 0.821
Au 0.594 0.884 0.920
Au 0.637 0.270 0.205
Au 0.168 0.115 0.433
Cl 0.392 0.951 0.811
Cl 0.097 0.564 0.716
Cl 0.508 0.040 0.573
Cl 0.474 0.664 0.134
Cl 0.507 0.566 0.750
Cl 0.126 0.972 0.997
Cl 0.692 0.194 0.909
Cl 0.738 0.597 0.574
Cl 0.849 0.526 0.889
Cl 0.411 0.314 0.111
Cl 0.808 0.790 0.028
Cl 0.106 0.641 0.170
Cl 0.469 0.244 0.360
Cl 0.017 0.346 0.095
Cl 0.960 0.799 0.347
Cl 0.637 0.912 0.213
Cl 0.269 0.310 0.910
Cl 0.637 0.581 0.372
Cl 0.909 0.929 0.541
Cl 0.319 0.841 0.453
Cl 0.042 0.398 0.399
Cl 0.005 0.878 0.816
Cl 0.864 0.203 0.301
Cl 0.733 0.192 0.695
Cl 0.408 0.455 0.550
Cl 0.247 0.976 0.224
Cl 0.097 0.244 0.630
K has 9 Cl at 2.86–3.33 Å; Tl has 7 or 8 Cl at 2.91–3.34 Å; Ag has 2 or 7 Cl at 2.43–3.16 Å; Sn has 5 to 8 Cl at 2.57–3.29 Å; Au has 2 or 3 Cl at 2.28–2.70 Å.

VASP's OSZICAR for P2 at 5 GPa, and the stress from its OUTCAR, to which the script adds a correction for the finite basis (the Pulay stress):
       N       E                     dE             d eps       ncg     rms          rms(c)
DAV:   1    -0.728947348801E+03   -0.72895E+03   -0.10996E+01  9824   0.181E+01    0.686E+00
DAV:   2    -0.728998195358E+03   -0.50847E-01   -0.10954E+00 11120   0.951E+00    0.421E+00
DAV:   3    -0.729035720280E+03   -0.37525E-01   -0.30043E-01  9328   0.572E+00    0.179E+00
DAV:   4    -0.729059907364E+03   -0.24187E-01   -0.25660E-01 11104   0.243E+00    0.814E-01
DAV:   5    -0.729050052581E+03    0.98548E-02   -0.21116E-02  8864   0.219E+00    0.420E-01
DAV:   6    -0.729052032810E+03   -0.19802E-02   -0.38354E-02 11048   0.725E-01    0.197E-01
DAV:   7    -0.729051943889E+03    0.88920E-04   -0.31907E-03 10440   0.538E-01    0.156E-01
DAV:   8    -0.729051310466E+03    0.63342E-03   -0.95985E-04  8776   0.236E-01    0.577E-02
DAV:   9    -0.729051115498E+03    0.19497E-03   -0.29143E-04  6688   0.225E-01    0.247E-02
DAV:  10    -0.729051068812E+03    0.46686E-04   -0.20639E-04  7592   0.616E-02    0.199E-02
DAV:  11    -0.729051073191E+03   -0.43791E-05   -0.11338E-05  4296   0.563E-02
   1 F= -.72905107E+03 E0= -.72905107E+03  d E =-.753464E-98
  in kB      48.67490    48.86905    49.07481    -0.05662     0.02079    -0.00899
  external pressure =       48.87 kB  Pullay stress =        0.00 kB

S1 at 5 GPa, as DFT relaxed it:
P1; a 9.794, b 10.066, c 11.882, α 89.2, β 70.2, γ 77.6
K 0.346 0.195 0.375
K 0.219 0.502 0.006
Tl 0.993 0.405 0.683
Tl 0.034 0.702 0.416
Ag 0.928 0.083 0.330
Ag 0.811 0.395 0.107
Sn 0.878 0.797 0.046
Sn 0.606 0.925 0.504
Sn 0.117 0.996 0.713
Sn 0.324 0.607 0.611
Sn 0.658 0.731 0.869
Sn 0.435 0.797 0.209
Sn 0.573 0.181 0.010
Sn 0.203 0.066 0.019
Sn 0.747 0.435 0.461
Au 0.604 0.926 0.053
Au 0.584 0.671 0.520
Au 0.366 0.835 0.698
Cl 0.925 0.561 0.932
Cl 0.142 0.783 0.927
Cl 0.918 0.663 0.212
Cl 0.589 0.582 0.235
Cl 0.633 0.982 0.299
Cl 0.823 0.983 0.527
Cl 0.445 0.141 0.585
Cl 0.077 0.127 0.552
Cl 0.101 0.193 0.845
Cl 0.303 0.484 0.446
Cl 0.063 0.715 0.667
Cl 0.282 0.429 0.739
Cl 0.711 0.311 0.634
Cl 0.780 0.657 0.652
Cl 0.490 0.589 0.865
Cl 0.251 0.707 0.167
Cl 0.520 0.933 0.791
Cl 0.311 0.835 0.423
Cl 0.857 0.999 0.804
Cl 0.738 0.329 0.929
Cl 0.410 0.354 0.162
Cl 0.433 0.241 0.881
Cl 0.065 0.301 0.121
Cl 0.205 0.046 0.248
Cl 0.927 0.041 0.108
Cl 0.014 0.392 0.395
Cl 0.702 0.278 0.332
K has 7 or 9 Cl at 2.85–3.36 Å; Tl has 8 or 10 Cl at 3.01–3.60 Å; Ag has 4 or 5 Cl at 2.50–2.87 Å; Sn has 3 or 4 Cl at 2.35–2.77 Å; Au has 2 or 3 Cl at 2.50–3.48 Å; Sn–Au contacts of 2.52–2.60 Å.

VASP's OSZICAR for S1 at 5 GPa, and the stress from its OUTCAR, to which the script adds a correction for the finite basis (the Pulay stress):
       N       E                     dE             d eps       ncg     rms          rms(c)
DAV:   1    -0.729391459896E+03   -0.72939E+03   -0.11226E+01  9688   0.209E+01    0.735E+00
DAV:   2    -0.729397809655E+03   -0.63498E-02   -0.11830E+00 11120   0.111E+01    0.508E+00
DAV:   3    -0.729405491083E+03   -0.76814E-02   -0.35638E-01 10648   0.533E+00    0.165E+00
DAV:   4    -0.729420975507E+03   -0.15484E-01   -0.19384E-01 10856   0.327E+00    0.654E-01
DAV:   5    -0.729419413767E+03    0.15617E-02   -0.21039E-02 11200   0.128E+00    0.509E-01
DAV:   6    -0.729418585834E+03    0.82793E-03   -0.62529E-03 11120   0.503E-01    0.222E-01
DAV:   7    -0.729418195272E+03    0.39056E-03   -0.22011E-03 10768   0.396E-01    0.828E-02
DAV:   8    -0.729418314942E+03   -0.11967E-03   -0.11656E-03  9712   0.287E-01    0.725E-02
DAV:   9    -0.729418318369E+03   -0.34267E-05   -0.20897E-04  8312   0.114E-01    0.616E-02
DAV:  10    -0.729418250571E+03    0.67798E-04   -0.36832E-05  5160   0.935E-02    0.377E-02
DAV:  11    -0.729418141329E+03    0.10924E-03   -0.61826E-05  5496   0.643E-02    0.128E-02
DAV:  12    -0.729418138497E+03    0.28313E-05   -0.20576E-05  4152   0.645E-02
   1 F= -.72941814E+03 E0= -.72941814E+03  d E =-.216161E-45
  in kB      50.02905    50.05121    49.38761     0.17302     0.33957     0.18305
  external pressure =       49.82 kB  Pullay stress =        0.00 kB

AgAu3 at 5 GPa, as DFT relaxed it:
Pm-3m; a 4.052, b 4.052, c 4.052, α 90.0, β 90.0, γ 90.0
Ag 1a 0.000 0.000 0.000
Au 3c 0.000 0.500 0.500
Ag has 12 neighbours at 2.87 Å; Au has 12 neighbours at 2.87 Å.

VASP's OSZICAR for AgAu3 at 5 GPa, and the stress from its OUTCAR, to which the script adds a correction for the finite basis (the Pulay stress):
       N       E                     dE             d eps       ncg     rms          rms(c)
DAV:   1    -0.167346943396E+03   -0.16735E+03   -0.17391E+00  7360   0.157E+01    0.557E+00
DAV:   2    -0.167246505021E+03    0.10044E+00   -0.45229E-01  8448   0.129E+01    0.513E+00
DAV:   3    -0.167245066884E+03    0.14381E-02   -0.43731E-02  6544   0.264E+00    0.320E+00
DAV:   4    -0.167244902835E+03    0.16405E-03   -0.69158E-03  7504   0.866E-01    0.124E-01
DAV:   5    -0.167244812359E+03    0.90476E-04   -0.73731E-04  7312   0.553E-01    0.584E-02
DAV:   6    -0.167244832614E+03   -0.20255E-04   -0.82167E-05  8480   0.118E-01    0.164E-02
DAV:   7    -0.167244840901E+03   -0.82876E-05   -0.78156E-06  6032   0.342E-02    0.359E-03
DAV:   8    -0.167244841980E+03   -0.10789E-05   -0.29948E-07  3680   0.827E-03
   1 F= -.16724484E+03 E0= -.16724200E+03  d E =-.569382E-02
  in kB      50.71674    50.71674    50.71674    -0.00000     0.00000     0.00000
  external pressure =       50.72 kB  Pullay stress =        0.00 kB

SnCl2 at 5 GPa, as DFT relaxed it:
Pnma; a 7.258, b 4.304, c 8.704, α 90.0, β 90.0, γ 90.0
Sn 4c 0.736 0.250 0.596
Cl 4c 0.972 0.750 0.834
Cl 4c 0.857 0.750 0.430
Sn has 7 Cl at 2.74–2.98 Å.

VASP's OSZICAR for SnCl2 at 5 GPa, and the stress from its OUTCAR, to which the script adds a correction for the finite basis (the Pulay stress):
       N       E                     dE             d eps       ncg     rms          rms(c)
DAV:   1    -0.157056979916E+03   -0.15706E+03   -0.34352E+00  3944   0.152E+01    0.240E+00
DAV:   2    -0.157103987642E+03   -0.47008E-01   -0.31089E-01  4424   0.659E+00    0.177E+00
DAV:   3    -0.157129771131E+03   -0.25783E-01   -0.80493E-02  4256   0.188E+00    0.171E-01
DAV:   4    -0.157130469659E+03   -0.69853E-03   -0.70143E-03  4520   0.635E-01    0.141E-01
DAV:   5    -0.157130462318E+03    0.73405E-05   -0.66332E-04  4472   0.184E-01    0.950E-02
DAV:   6    -0.157130055722E+03    0.40660E-03   -0.63095E-04  3920   0.172E-01    0.128E-02
DAV:   7    -0.157129972135E+03    0.83587E-04   -0.71169E-05  2840   0.700E-02    0.762E-03
DAV:   8    -0.157129930300E+03    0.41835E-04   -0.45129E-06  2088   0.431E-02    0.284E-03
DAV:   9    -0.157129906775E+03    0.23525E-04   -0.27698E-06  1832   0.362E-02    0.120E-03
DAV:  10    -0.157129913459E+03   -0.66836E-05   -0.19743E-06  1792   0.350E-02    0.128E-03
DAV:  11    -0.157129912946E+03    0.51285E-06   -0.15752E-06  1792   0.274E-02
   1 F= -.15712991E+03 E0= -.15712991E+03  d E =-.522541E-15
  in kB      48.88899    49.24405    48.92947     0.00000     0.00000     0.00000
  external pressure =       49.02 kB  Pullay stress =        0.00 kB

AgCl at 5 GPa, as DFT relaxed it:
Fm-3m; a 5.367, b 5.367, c 5.367, α 90.0, β 90.0, γ 90.0
Ag 4a 0.000 0.000 0.000
Cl 4b 0.500 0.000 0.000
Ag has 6 Cl at 2.68 Å.

VASP's OSZICAR for AgCl at 5 GPa, and the stress from its OUTCAR, to which the script adds a correction for the finite basis (the Pulay stress):
       N       E                     dE             d eps       ncg     rms          rms(c)
DAV:   1    -0.257962980836E+02   -0.25796E+02   -0.70783E-01  1664   0.733E+00    0.992E-01
DAV:   2    -0.257889548789E+02    0.73432E-02   -0.32440E-02  1920   0.232E+00    0.643E-01
DAV:   3    -0.257878313642E+02    0.11235E-02   -0.26282E-03  2016   0.514E-01    0.263E-01
DAV:   4    -0.257876505204E+02    0.18084E-03   -0.78691E-04  1808   0.402E-01    0.289E-02
DAV:   5    -0.257876470081E+02    0.35123E-05   -0.79430E-05  1952   0.141E-01    0.168E-02
DAV:   6    -0.257876493573E+02   -0.23492E-05   -0.70405E-06  2064   0.285E-02    0.771E-03
DAV:   7    -0.257876507546E+02   -0.13973E-05   -0.98368E-07  1760   0.919E-03    0.819E-04
DAV:   8    -0.257876507722E+02   -0.17605E-07   -0.96063E-08  1248   0.259E-03
   1 F= -.25787651E+02 E0= -.25787651E+02  d E =-.870043E-22
  in kB      45.16775    45.16775    45.16775     0.00000     0.00000    -0.00000
  external pressure =       45.17 kB  Pullay stress =        0.00 kB

Tl2SnCl6 at 5 GPa, as DFT relaxed it:
Fm-3m; a 9.422, b 9.422, c 9.422, α 90.0, β 90.0, γ 90.0
Tl 8c 0.250 0.250 0.750
Sn 4a 0.000 0.000 0.000
Cl 24e 0.745 0.000 0.000
Tl has 12 Cl at 3.33 Å; Sn has 6 Cl at 2.41 Å.

VASP's OSZICAR for Tl2SnCl6 at 5 GPa, and the stress from its OUTCAR, to which the script adds a correction for the finite basis (the Pulay stress):
       N       E                     dE             d eps       ncg     rms          rms(c)
DAV:   1    -0.175202505085E+03   -0.17520E+03   -0.17608E+00  1460   0.144E+01    0.224E+00
DAV:   2    -0.175201929678E+03    0.57541E-03   -0.18409E-01  1628   0.499E+00    0.158E+00
DAV:   3    -0.175204803078E+03   -0.28734E-02   -0.29687E-02  1664   0.221E+00    0.586E-01
DAV:   4    -0.175204951981E+03   -0.14890E-03   -0.27979E-03  1676   0.667E-01    0.216E-01
DAV:   5    -0.175204922282E+03    0.29698E-04   -0.38018E-04  1500   0.166E-01    0.593E-02
DAV:   6    -0.175204937705E+03   -0.15423E-04   -0.40102E-05  1720   0.723E-02    0.372E-02
DAV:   7    -0.175204932430E+03    0.52752E-05   -0.27743E-06   816   0.145E-02    0.574E-03
DAV:   8    -0.175204934718E+03   -0.22882E-05   -0.71933E-07   716   0.305E-02
   1 F= -.17520493E+03 E0= -.17520493E+03  d E =-.355475E-62
  in kB      49.85050    49.85050    49.85050    -0.00000    -0.00000    -0.00000
  external pressure =       49.85 kB  Pullay stress =        0.00 kB

K2SnCl6 at 5 GPa, as DFT relaxed it:
P21/c; a 6.520, b 6.539, c 11.616, α 90.0, β 123.6, γ 90.0
K 4e 0.738 0.972 0.249
Sn 2a 0.000 0.000 0.000
Cl 4e 0.773 0.202 0.487
Cl 4e 0.685 0.715 0.483
Cl 4e 0.784 0.495 0.251
K has 10 Cl at 3.03–3.43 Å; Sn has 6 Cl at 2.40–2.42 Å.

VASP's OSZICAR for K2SnCl6 at 5 GPa, and the stress from its OUTCAR, to which the script adds a correction for the finite basis (the Pulay stress):
       N       E                     dE             d eps       ncg     rms          rms(c)
DAV:   1    -0.181197433373E+03   -0.18120E+03   -0.37045E+00  7520   0.154E+01    0.366E+00
DAV:   2    -0.181194782200E+03    0.26512E-02   -0.23584E-01  7872   0.416E+00    0.242E+00
DAV:   3    -0.181201170154E+03   -0.63880E-02   -0.53055E-02  8104   0.218E+00    0.674E-01
DAV:   4    -0.181201651613E+03   -0.48146E-03   -0.63398E-03  7560   0.568E-01    0.351E-01
DAV:   5    -0.181201435452E+03    0.21616E-03   -0.97515E-04  7776   0.207E-01    0.184E-01
DAV:   6    -0.181201447938E+03   -0.12486E-04   -0.34359E-04  7296   0.992E-02    0.326E-02
DAV:   7    -0.181201432262E+03    0.15676E-04   -0.14943E-05  4392   0.565E-02    0.167E-02
DAV:   8    -0.181201430702E+03    0.15599E-05   -0.13367E-05  4232   0.295E-02
   1 F= -.18120143E+03 E0= -.18120143E+03  d E =-.267653E-12
  in kB      49.75559    49.72061    49.74962     0.00000     0.00000     0.01205
  external pressure =       49.74 kB  Pullay stress =        0.00 kB
